# A search for the whole electrode reaction for S24: Zn4HI7

Its self-consistent runs, the preliminary ones and those for corrections included. Energies and band edges depend on the cutoff and k-points, and different programs and functionals share no zero
| Program | Functional | Cutoff (eV) | Cell | Å³/atom | k-points | Energy (eV) | Pressure (GPa) | Largest force (eV/Å) |
| --- | --- | --- | --- | --- | --- | --- | --- | --- |
| VASP | r2scan+rvv10 (spin) | 500 | H2 | 11.780 | 30 | −6.81535 |  | 0.0908 |
| VASP | r2scan+rvv10 | 600 | H2 | 12.342 | 18 | −6.82594 | −0.005 | 0.0026 |
| VASP | r2scan+rvv10 | 600 | H2 | 92.853 | 18 | −6.81724 | 0.263 | 0.1970 |
| VASP | r2scan+rvv10 | 600 | H2 | 10.020 | 6 | −6.82759 | 0.105 | 0.0569 |
| VASP | r2scan+rvv10 | 600 | H2 | 62.353 | 22 | −6.81759 | 0.245 | 0.1368 |
| VASP | r2scan+rvv10 | 600 | H2 | 10.009 | 6 | −6.82735 | −0.020 | 0.0060 |
| VASP | r2scan+rvv10 (spin) | 500 | Zn16I32 | 40.875 | 3 | −946.56998 |  | 0.0246 |
| VASP | r2scan+rvv10 | 600 | Zn16I32 | 37.110 | 3 | −947.02758 | 0.010 | 0.0021 |
| VASP | r2scan+rvv10 | 600 | Zn16I32 | 37.110 | 5 | −947.13273 | −0.063 | 0.0105 |
| VASP | r2scan+rvv10 (spin) | 500 | Li1H1 | 8.104 | 20 | −8.42751 |  | 0.0000 |
| VASP | r2scan+rvv10 | 600 | Li1H1 | 8.014 | 16 | −8.43561 | 0.008 | 0.0000 |
| VASP | r2scan+rvv10 | 600 | Li1H1 | 8.014 | 56 | −8.43626 | −0.307 | 0.0000 |
| VASP | r2scan+rvv10 (spin) | 500 | Li1I1 | 26.575 | 10 | −31.13830 |  | 0.0000 |
| VASP | r2scan+rvv10 | 600 | Li1I1 | 26.802 | 8 | −31.13117 | −0.007 | 0.0000 |
| VASP | r2scan+rvv10 | 600 | Li1I1 | 26.802 | 20 | −31.14551 | −0.154 | 0.0000 |
| VASP | r2scan+rvv10 (spin) | 500 | Li2Zn2 | 14.240 | 10 | −25.86136 |  | 0.0000 |
| VASP | r2scan+rvv10 | 600 | Li2Zn2 | 14.127 | 10 | −25.86707 | 0.001 | 0.0000 |
| VASP | r2scan+rvv10 (spin) | 500 | Li2Zn2 | 14.127 | 22 | −25.86771 |  | 0.0000 |
| VASP | r2scan+rvv10 | 500 | Li2Zn2 | 14.127 | 22 | −25.86771 |  | 0.0000 |
| VASP | r2scan+rvv10 | 600 | Li2Zn2 | 14.127 | 73 | −25.89588 | −0.265 | 0.0000 |
| VASP | r2scan+rvv10 (spin) | 500 | Li3Zn4 | 13.921 | 8 | −47.61742 |  | 0.0558 |
| VASP | r2scan+rvv10 | 600 | Li3Zn4 | 13.824 | 16 | −47.61043 | −0.008 | 0.0029 |
| VASP | r2scan+rvv10 (spin) | 500 | Li3Zn4 | 13.824 | 35 | −47.55782 |  | 0.0864 |
| VASP | r2scan+rvv10 | 500 | Li3Zn4 | 13.824 | 35 | −47.55782 |  | 0.0865 |
| VASP | r2scan+rvv10 | 600 | Li3Zn4 | 13.824 | 58 | −47.57448 | −0.201 | 0.1069 |
